# Thermodynamic integration for F1-1: Th4Sc2Pd2O13

Its self-consistent runs, the preliminary ones and those for corrections included. Energies and band edges depend on the cutoff and k-points, and different programs and functionals share no zero
| Program | Functional | Cutoff (eV) | Cell | Å³/atom | k-points | Energy (eV) | Pressure (GPa) | Largest force (eV/Å) |
| --- | --- | --- | --- | --- | --- | --- | --- | --- |
| VASP | r2scan+rvv10 | 600 | Pd2Sc2Th4O13 | 13.366 | 13 | −508.33168 | −0.030 | 0.0253 |
| VASP | r2scan+rvv10 | 600 | Pd4Sc4Th8O26 | 16.867 | 6 | −981.69697 | −6.265 | 7.4287 |
| VASP | r2scan+rvv10 | 600 | Pd4Sc4Th8O26 | 17.556 | 6 | −972.98402 | −4.082 | 7.0749 |
| VASP | r2scan+rvv10 | 600 | Pd4Sc4Th8O26 | 16.187 | 6 | −977.63667 | 2.447 | 8.6304 |
| VASP | r2scan+rvv10 | 600 | Pd4Sc4Th8O26 | 13.595 | 6 | −1012.44455 | −1.267 | 3.5734 |
| VASP | r2scan+rvv10 | 600 | Pd4Sc4Th8O26 | 18.157 | 6 | −969.97593 | −3.299 | 5.9791 |
| VASP | r2scan+rvv10 | 600 | Pd4Sc4Th8O26 | 21.874 | 6 | −957.82486 | −3.512 | 9.5238 |
| VASP | r2scan+rvv10 | 600 | Pd4Sc4Th8O26 | 15.770 | 6 | −981.62070 | −0.058 | 8.6655 |
| VASP | r2scan+rvv10 | 600 | Pd4Sc4Th8O26 | 14.500 | 6 | −994.96708 | −0.970 | 6.7600 |
| VASP | r2scan+rvv10 | 600 | Pd4Sc4Th8O26 | 18.257 | 6 | −971.18855 | −4.325 | 7.8708 |
| VASP | r2scan+rvv10 | 600 | Pd4Sc4Th8O26 | 14.553 | 6 | −1002.83011 | −4.251 | 5.2043 |
| VASP | r2scan+rvv10 | 600 | Pd4Sc4Th8O26 | 13.826 | 6 | −1010.43692 | −1.863 | 3.3211 |
| VASP | r2scan+rvv10 | 600 | Pd4Sc4Th8O26 | 13.642 | 6 | −1007.65800 | −0.465 | 4.1122 |
| VASP | r2scan+rvv10 | 600 | Pd4Sc4Th8O26 | 20.293 | 6 | −954.03266 | −0.067 | 9.5584 |
